# A search for the first reaction for S53: NiH2BrN

Its self-consistent runs, the preliminary ones and those for corrections included. Energies and band edges depend on the cutoff and k-points, and different programs and functionals share no zero
| Program | Functional | Cutoff (eV) | Cell | Å³/atom | k-points | Energy (eV) | Pressure (GPa) | Largest force (eV/Å) |
| --- | --- | --- | --- | --- | --- | --- | --- | --- |
| VASP | r2scan+rvv10 (spin) | 500 | N4 | 22.291 | 15 | −36.05273 |  | 0.8849 |
| VASP | r2scan+rvv10 | 600 | N4 | 20.298 | 9 | −36.10098 | 0.019 | 0.0264 |
| VASP | r2scan+rvv10 | 600 | N4 | 20.020 | 9 | −36.10134 | 0.048 | 0.0305 |
| VASP | r2scan+rvv10 | 600 | N4 | 20.020 | 39 | −36.10165 | −0.016 | 0.0299 |
| VASP | r2scan+rvv10 (spin) | 500 | Ni1Br2 | 25.353 | 10 | −40.55010 |  | 0.0350 |
| VASP | r2scan+rvv10 (spin) | 600 | Ni1Br2 | 23.473 | 8 | −40.60236 | 0.033 | 0.0010 |
| VASP | r2scan+rvv10 (spin) | 600 | Ni1Br2 | 23.467 | 8 | −40.60229 | 0.014 | 0.0005 |
| VASP | r2scan+rvv10 | 500 | Ni1Br2 | 23.467 | 10 | −39.26828 |  | 0.2086 |
| VASP | r2scan+rvv10 (spin) | 500 | Ni1Br2 | 23.467 | 10 | −40.57282 |  | 0.0015 |
| VASP | r2scan+rvv10 (spin) | 500 | Ni2Br4 | 23.467 | 13 | −81.10075 |  | 0.0210 |
| VASP | r2scan+rvv10 (spin) | 500 | Ni2Br4 | 23.467 | 8 | −81.15532 |  | 0.0036 |
| VASP | r2scan+rvv10 (spin) | 500 | Ni1Br2 | 23.467 | 16 | −40.57291 |  | 0.0016 |
| VASP | r2scan+rvv10 (spin) | 500 | Ni2Br4 | 23.467 | 21 | −81.11106 |  | 0.0244 |
| VASP | r2scan+rvv10 (spin) | 500 | Ni1Br2 | 23.467 | 20 | −40.57288 |  | 0.0020 |
| VASP | r2scan+rvv10 (spin) | 600 | Ni2Br4 | 23.467 | 20 | −81.21481 | −0.038 | 0.0112 |
| VASP | r2scan+rvv10 (spin) | 500 | Ni1H6Br2N2 | 12.586 | 12 | −82.96161 |  | 0.0846 |
| VASP | r2scan+rvv10 (spin) | 600 | Ni1H6Br2N2 | 11.617 | 11 | −83.07777 | 0.025 | 0.0201 |
| VASP | r2scan+rvv10 | 500 | Ni1H6Br2N2 | 11.617 | 12 | −81.88574 |  | 0.7972 |
| VASP | r2scan+rvv10 (spin) | 500 | Ni1H6Br2N2 | 11.617 | 12 | −83.01580 |  | 0.0378 |
| VASP | r2scan+rvv10 (spin) | 500 | Ni2H12Br4N4 | 11.617 | 6 | −166.00905 |  | 0.0379 |
| VASP | r2scan+rvv10 (spin) | 500 | Ni2H12Br4N4 | 11.617 | 9 | −166.04426 |  | 0.0407 |
| VASP | r2scan+rvv10 (spin) | 500 | Ni1H6Br2N2 | 11.617 | 14 | −83.01471 |  | 0.0379 |
| VASP | r2scan+rvv10 (spin) | 600 | Ni2H12Br4N4 | 11.634 | 8 | −166.17239 | −0.006 | 0.0278 |
| VASP | r2scan+rvv10 (spin) | 600 | Ni1H6Br2N2 | 11.617 | 53 | −83.08082 | −0.097 | 0.0193 |
| VASP | r2scan+rvv10 (spin) | 600 | Ni2H12Br4N4 | 11.634 | 30 | −166.17573 | −0.202 | 0.0246 |
| VASP | r2scan+rvv10 | 600 | N1H3 | 487.500 | 1 | −20.19734 | −0.005 | 0.0041 |
| VASP | r2scan+rvv10 (spin) | 500 | H12N4 | 7.914 | 8 | −82.50638 |  | 0.1259 |
| VASP | r2scan+rvv10 | 600 | H12N4 | 7.282 | 6 | −82.60072 | −0.082 | 0.0177 |
| VASP | r2scan+rvv10 | 600 | H12N4 | 7.282 | 22 | −82.60153 | −0.387 | 0.0177 |
| VASP | r2scan+rvv10 (spin) | 500 | H12N4 | 9.545 | 6 | −82.32498 |  | 0.1513 |
| VASP | r2scan+rvv10 | 600 | H12N4 | 7.247 | 4 | −82.60042 | −0.062 | 0.0246 |
| VASP | r2scan+rvv10 | 600 | H12N4 | 7.211 | 6 | −82.60067 | −0.013 | 0.0100 |
| VASP | r2scan+rvv10 | 600 | H12N4 | 7.211 | 22 | −82.60118 | −0.214 | 0.0098 |
| VASP | r2scan+rvv10 (spin) | 500 | H12N4 | 7.139 | 16 | −82.50115 |  | 0.1268 |
| VASP | r2scan+rvv10 | 600 | H12N4 | 6.924 | 10 | −82.57303 | −0.030 | 0.0196 |
| VASP | r2scan+rvv10 | 600 | H12N4 | 6.924 | 48 | −82.57322 | −0.315 | 0.0190 |
| VASP | r2scan+rvv10 (spin) | 500 | Ni6N2 | 9.614 | 12 | −91.99659 |  | 0.0192 |
| VASP | r2scan+rvv10 | 600 | Ni6N2 | 9.503 | 15 | −92.21552 | 0.015 | 0.0067 |
| VASP | r2scan+rvv10 (spin) | 500 | Ni6N2 | 9.503 | 40 | −92.00866 |  | 0.0141 |
| VASP | r2scan+rvv10 | 500 | Ni6N2 | 9.503 | 40 | −92.00866 |  | 0.0079 |
| VASP | r2scan+rvv10 | 600 | Ni6N2 | 9.503 | 72 | −92.22037 | 0.060 | 0.0053 |
